# A pull to the peak of the stress for F1-1: Ca3Sc2Cr2S3F18

Its self-consistent runs, the preliminary ones and those for corrections included. Energies and band edges depend on the program, functional, cutoff and k-points. A gap that is reported also takes in k-points off these meshes
| Program | Functional | Cutoff (eV) | Cell | Å³/atom | k-points | Energy (eV) | Band edges on its mesh (eV) | Pressure (GPa) | Largest force (eV/Å) |
| --- | --- | --- | --- | --- | --- | --- | --- | --- | --- |
| Our DFT code | r2scan+rvv10 (spin) | 500 | Ca6Sc4Cr4S6F36 | 14.462 | 8 | −67669.73590 | 4.5106 7.0208 | 0.098 | 0.1012 |
| Our DFT code | r2scan+rvv10 (spin) | 500 | Ca6Sc4Cr4S6F36 | 14.490 | 8 | −67669.74039 | 4.4796 7.0287 | −0.000 | 0.0085 |
| Our DFT code | r2scan+rvv10 (spin) | 500 | Ca6Sc4Cr4S6F36 | 14.490 | 28 | −67669.74055 | 4.4779 7.0288 | −0.000 | 0.0085 |
| Our DFT code | r2scan+rvv10 (spin) | 500 | Ca6Sc4Cr4S6F36 | 14.553 | 13 | −67669.72864 | 4.4206 6.9909 | −0.191 | 0.0008 |
| Our DFT code | r2scan+rvv10 (spin) | 500 | Ca6Sc4Cr4S6F36 | 14.699 | 13 | −67669.69996 | 4.2897 6.8620 | −0.823 | 0.0011 |
| Our DFT code | r2scan+rvv10 (spin) | 500 | Ca6Sc4Cr4S6F36 | 14.699 | 13 | −67669.70316 | 4.2975 6.8723 | −0.762 | 0.0014 |
| Our DFT code | r2scan+rvv10 (spin) | 500 | Ca6Sc4Cr4S6F36 | 14.552 | 13 | −67669.71551 | 4.4151 6.9879 | −0.192 | 0.0023 |
| Our DFT code | r2scan+rvv10 (spin) | 500 | Ca6Sc4Cr4S6F36 | 14.552 | 13 | −67669.71781 | 4.4060 7.0053 | −0.174 | 0.0018 |
| Our DFT code | r2scan+rvv10 (spin) | 500 | Ca6Sc4Cr4S6F36 | 14.552 | 13 | −67669.71493 | 4.4318 6.9881 | −0.174 | 0.0023 |
| Our DFT code | r2scan+rvv10 (spin) | 500 | Ca6Sc4Cr4S6F36 | 14.544 | 13 | −67669.72887 | 4.4263 6.9999 | −0.154 | 0.0011 |
| Our DFT code | r2scan+rvv10 (spin) | 500 | Ca6Sc4Cr4S6F36 | 14.695 | 13 | −67669.55364 | 4.2715 6.9205 | −0.603 | 0.0015 |
| Our DFT code | r2scan+rvv10 (spin) | 500 | Ca6Sc4Cr4S6F36 | 14.701 | 13 | −67669.55417 | 4.2701 6.9128 | −0.625 | 0.0021 |
| Our DFT code | r2scan+rvv10 (spin) | 500 | Ca6Sc4Cr4S6F36 | 14.890 | 13 | −67669.00626 | 4.0808 6.7719 | −1.142 | 0.0013 |
| Our DFT code | r2scan+rvv10 (spin) | 500 | Ca6Sc4Cr4S6F36 | 14.916 | 13 | −67669.00805 | 4.0625 6.7527 | −1.225 | 0.0024 |
| Our DFT code | r2scan+rvv10 (spin) | 500 | Ca6Sc4Cr4S6F36 | 15.109 | 13 | −67668.15275 | 3.8941 6.6120 | −1.513 | 0.0091 |
| Our DFT code | r2scan+rvv10 (spin) | 500 | Ca6Sc4Cr4S6F36 | 15.172 | 13 | −67668.17303 | 3.8486 6.5618 | −1.528 | 0.0071 |
| Our DFT code | r2scan+rvv10 (spin) | 500 | Ca6Sc4Cr4S6F36 | 15.301 | 13 | −67668.17709 | 3.8069 6.4667 | −1.554 | 0.0053 |
| Our DFT code | r2scan+rvv10 (spin) | 500 | Ca6Sc4Cr4S6F36 | 15.230 | 13 | −67668.18753 | 3.8243 6.5165 | −1.522 | 0.0079 |
| Our DFT code | r2scan+rvv10 (spin) | 500 | Ca6Sc4Cr4S6F36 | 15.521 | 13 | −67668.00367 | 3.7639 6.3883 | 0.449 | 0.0095 |
| Our DFT code | r2scan+rvv10 (spin) | 500 | Ca6Sc4Cr4S6F36 | 15.830 | 13 | −67668.16056 | 3.5787 6.1343 | −0.255 | 0.0109 |
| Our DFT code | r2scan+rvv10 (spin) | 500 | Ca6Sc4Cr4S6F36 | 15.901 | 13 | −67668.17413 | 3.5577 6.0751 | −0.400 | 0.0125 |
| Our DFT code | r2scan+rvv10 (spin) | 500 | Ca6Sc4Cr4S6F36 | 15.916 | 13 | −67668.17935 | 3.5859 6.0611 | −0.402 | 0.0048 |
| Our DFT code | r2scan+rvv10 (spin) | 500 | Ca6Sc4Cr4S6F36 | 15.976 | 13 | −67668.15309 | 3.5876 5.9886 | −0.453 | 0.0135 |
| Our DFT code | r2scan+rvv10 (spin) | 500 | Ca6Sc4Cr4S6F36 | 15.920 | 13 | −67668.18292 | 3.5948 6.0602 | −0.385 | 0.0098 |
| Our DFT code | r2scan+rvv10 (spin) | 500 | Ca6Sc4Cr4S6F36 | 15.917 | 13 | −67668.18371 | 3.6006 6.0606 | −0.380 | 0.0103 |
| Our DFT code | r2scan+rvv10 (spin) | 500 | Ca6Sc4Cr4S6F36 | 15.911 | 13 | −67668.18379 | 3.6069 6.0655 | −0.356 | 0.0061 |
| Our DFT code | r2scan+rvv10 (spin) | 500 | Ca6Sc4Cr4S6F36 | 15.906 | 13 | −67668.18396 | 3.6126 6.0681 | −0.338 | 0.0103 |
| Our DFT code | r2scan+rvv10 (spin) | 500 | Ca6Sc4Cr4S6F36 | 15.908 | 13 | −67668.18394 | 3.6112 6.0671 | −0.348 | 0.0095 |
| Our DFT code | r2scan+rvv10 (spin) | 500 | Ca6Sc4Cr4S6F36 | 15.076 | 13 | −67668.61211 | 3.9355 6.6244 | −1.507 | 0.0112 |
| Our DFT code | r2scan+rvv10 (spin) | 500 | Ca6Sc4Cr4S6F36 | 15.055 | 13 | −67668.61364 | 3.9463 6.6427 | −1.470 | 0.0101 |
| Our DFT code | r2scan+rvv10 (spin) | 500 | Ca6Sc4Cr4S6F36 | 15.047 | 13 | −67668.61433 | 3.9523 6.6502 | −1.488 | 0.0080 |
| Our DFT code | r2scan+rvv10 (spin) | 500 | Ca6Sc4Cr4S6F36 | 15.020 | 13 | −67668.61258 | 3.9673 6.6721 | −1.466 | 0.0065 |
| Our DFT code | r2scan+rvv10 (spin) | 500 | Ca6Sc4Cr4S6F36 | 15.041 | 13 | −67668.61446 | 3.9560 6.6536 | −1.489 | 0.0106 |
| Our DFT code | r2scan+rvv10 (spin) | 500 | Ca6Sc4Cr4S6F36 | 15.379 | 13 | −67668.10105 | 3.8060 6.5133 | 0.399 | 0.0079 |
| Our DFT code | r2scan+rvv10 (spin) | 500 | Ca6Sc4Cr4S6F36 | 15.610 | 13 | −67668.26026 | 3.6824 6.3169 | −0.132 | 0.0032 |
| Our DFT code | r2scan+rvv10 (spin) | 500 | Ca6Sc4Cr4S6F36 | 15.709 | 13 | −67668.28439 | 3.6446 6.2292 | −0.351 | 0.0086 |
| Our DFT code | r2scan+rvv10 (spin) | 500 | Ca6Sc4Cr4S6F36 | 15.720 | 13 | −67668.28608 | 3.6488 6.2159 | −0.375 | 0.0053 |
| Our DFT code | r2scan+rvv10 (spin) | 500 | Ca6Sc4Cr4S6F36 | 15.719 | 13 | −67668.28619 | 3.6512 6.2183 | −0.370 | 0.0053 |
| Our DFT code | r2scan+rvv10 (spin) | 500 | Ca6Sc4Cr4S6F36 | 15.718 | 13 | −67668.28612 | 3.6525 6.2181 | −0.365 | 0.0071 |
| Our DFT code | r2scan+rvv10 (spin) | 500 | Ca6Sc4Cr4S6F36 | 15.718 | 13 | −67668.28619 | 3.6519 6.2183 | −0.366 | 0.0061 |
| Our DFT code | r2scan+rvv10 (spin) | 500 | Ca6Sc4Cr4S6F36 | 15.137 | 13 | −67668.40027 | 3.8798 6.5841 | −1.503 | 0.0119 |
| Our DFT code | r2scan+rvv10 (spin) | 500 | Ca6Sc4Cr4S6F36 | 15.322 | 13 | −67667.97723 | 3.7972 6.4715 | −1.353 | 0.0095 |
| Our DFT code | r2scan+rvv10 (spin) | 500 | Ca6Sc4Cr4S6F36 | 15.343 | 13 | −67668.17621 | 3.8036 6.5434 | 0.202 | 0.0061 |
| Our DFT code | r2scan+rvv10 (spin) | 500 | Ca6Sc4Cr4S6F36 | 15.631 | 13 | −67668.27015 | 3.6058 6.2928 | −0.454 | 0.0084 |
| Our DFT code | r2scan+rvv10 (spin) | 500 | Ca6Sc4Cr4S6F36 | 15.610 | 13 | −67668.33545 | 3.7289 6.3006 | −0.303 | 0.0069 |
| Our DFT code | r2scan+rvv10 (spin) | 500 | Ca6Sc4Cr4S6F36 | 15.616 | 13 | −67668.33761 | 3.7131 6.2957 | −0.333 | 0.0067 |
| Our DFT code | r2scan+rvv10 (spin) | 500 | Ca6Sc4Cr4S6F36 | 15.620 | 13 | −67668.33767 | 3.7047 6.2928 | −0.354 | 0.0061 |
